# Compression and biaxial strain: Sr6Ti3Ge2RuO18, polymorph F1 (part 1 of 2)

The nominal charges in Sr6Ti3Ge2RuO18 are Sr +2, Ti +4, Ge +4, Ru +4 and O -2.

## Compression and biaxial strain of Sr6Ti3Ge2RuO18, polymorph F1

The elastic constants hold for small strains. These calculations go further, to see how the crystal stiffens under pressure, which of its bonds give way, and what it would cost to hold it to a substrate. They also follow its gap.

This polymorph has several orderings, and the values are for one of them: F1-2, 60 atoms in Cc, standing for 48% of the weight at 300 K.

### The set-up

The settings and the unstrained structure are those of the elastic constants: VASP with plane waves up to 600 eV and r²SCAN+rVV10 with a Hubbard U of 1.7 eV on Ru's d shell (fitted to HSE06's moment), in a cell of 60 atoms with a 3×3×2 k-mesh. There is no spin–orbit coupling. The spins are in the lowest collinear order that fits this cell. A larger cell may hold a lower one. Normal stresses first have the finite basis's offset taken off, which the strained cells put at 0.515 GPa, with tension positive, times the unstrained volume over the cell's own. The unstrained cell keeps a stress of 0.004 0.005 0.005 0.000 0.002 0.000 GPa, with tension positive and in the order xx, yy, zz, yz, xz, xy. All pressures, stresses and energies here are counted from the unstrained cell's. A gap is the least over the k-mesh and the two k-points at which an earlier k-mesh had its band edges, so an edge that moved elsewhere, or to another k-point that was equivalent before the strain, would be missed. That earlier run had no U, so the true gap may be smaller even at rest. The k-points are in the calculated cell's reciprocal vectors. A relaxation starts from a guess in the open learned potential PET-OMat, as far as that stays near the start, and DFT takes it to forces under 10 meV/Å, or 20 after eight points. One that doesn't get there may end by repeating its best geometry. For each point the listings have VASP's last cycle, its energy in eV and its stress, and then the largest force. The stress is in kbar, in the order xx, yy, zz, xy, yz, zx, and is positive in compression, so a tenth of the mean of the first three is a pressure in GPa. The unstrained cell's last point was:

```
DAV:  14    -0.810987569328E+03   -0.37980E-08   -0.16220E-08  5760   0.934E-04
   1 F= -.81098757E+03 E0= -.81098757E+03  d E =-.324685E-63  mag=     4.0000
  in kB      -5.18527    -5.20088    -5.19761     0.00000     0.00000    -0.01769
```

The levels, in eV, are:

```
on the mesh  k = 0.3333 0.0000 0.5000  spin 2  highest filled 6.2533  lowest empty 7.3580
on the mesh  k = 0.0000 0.0000 0.0000  spin 2  highest filled 6.1683  lowest empty 7.2544
at an edge   k = 0.3333 0.0000 0.3333  spin 1  highest filled 5.7695  lowest empty 8.7671
at an edge   k = 0.0000 0.0000 0.0000  spin 1  highest filled 5.7518  lowest empty 8.7185
at an edge   k = 0.3333 0.0000 0.3333  spin 2  highest filled 6.2499  lowest empty 7.4482
at an edge   k = 0.0000 0.0000 0.0000  spin 2  highest filled 6.1683  lowest empty 7.2544
```

The gap is 7.2544 − 6.2533 = 1.0011 eV.

### Under pressure

At each pressure the cell and the atoms relax to the least enthalpy, E + PV. The cell keeps its atoms and whatever symmetry it has, so a transition that needs a larger or less symmetric one would not show. Space groups are those found within 0.01 Å.

At a target of 2.00 GPa the points were:

```
point 1
DAV:  30    -0.810945215295E+03   -0.21479E-06   -0.33359E-06  7380   0.152E-02
   1 F= -.81094522E+03 E0= -.81094522E+03  d E =-.222740E-80  mag=     4.0000
  in kB      14.61819    14.20454    14.32423     0.00000     0.00000    -0.22507
  largest force 32.0 meV/Å
point 2
DAV:   7    -0.810944577028E+03   -0.21401E-06   -0.59344E-06  9000   0.164E-02
   1 F= -.81094458E+03 E0= -.81094458E+03  d E =-.782203E-21  mag=     4.0000
  in kB      14.74012    14.94842    14.89359     0.00000     0.00000     0.11668
  largest force 27.0 meV/Å
point 3
DAV:   8    -0.810944603951E+03    0.21805E-05   -0.28074E-06  7290   0.127E-02
   1 F= -.81094460E+03 E0= -.81094460E+03  d E =-.114588E-17  mag=     4.0000
  in kB      14.75050    14.79843    14.77580     0.00000     0.00000     0.01827
  largest force 11.1 meV/Å
point 4
DAV:   9    -0.810944196010E+03   -0.29908E-05   -0.24818E-05 12735   0.180E-02
   1 F= -.81094420E+03 E0= -.81094420E+03  d E =-.107071E-14  mag=     4.0000
  in kB      14.85953    14.40773    14.54361     0.00000     0.00000    -0.27786
  largest force 43.3 meV/Å
point 5
DAV:   9    -0.810944734493E+03   -0.71972E-06   -0.17502E-06  7245   0.107E-02
   1 F= -.81094473E+03 E0= -.81094473E+03  d E =-.124975E-14  mag=     4.0000
  in kB      14.54184    14.56088    14.55665     0.00000     0.00000     0.00279
  largest force 15.4 meV/Å
point 6
DAV:   7    -0.810944496530E+03   -0.34709E-06   -0.17648E-06  7230   0.107E-02
   1 F= -.81094450E+03 E0= -.81094450E+03  d E =-.270688E-14  mag=     4.0000
  in kB      14.88777    14.79057    14.83262     0.00000     0.00000    -0.06625
  largest force 18.3 meV/Å
point 7
DAV:   5    -0.810944657871E+03   -0.29260E-06   -0.16569E-05 11910   0.169E-02
   1 F= -.81094466E+03 E0= -.81094466E+03  d E =-.544295E-14  mag=     4.0000
  in kB      14.74039    14.66800    14.69680     0.00000     0.00000    -0.05215
  largest force 5.4 meV/Å
```

The last point's cell, positions and forces are:

```
  volume of cell :      687.82
      direct lattice vectors                 reciprocal lattice vectors
     4.726950484 -8.173510390  0.000029300     0.105776208 -0.061173226  0.037618448
     4.726950484  8.173510390  0.000029300     0.105776208  0.061173226  0.037618448
    -3.165663098  0.000000000  8.901266664    -0.000000696 -0.000000000  0.112343314

 POSITION                                       TOTAL-FORCE (eV/Angst)
 -----------------------------------------------------------------------------------
      4.70378      2.73947      7.74961        -0.000301      0.000803     -0.000703
      2.36182     -6.80734      7.73258         0.000358      0.000277     -0.000060
      4.71134     -0.00086      7.75099         0.000300     -0.000455     -0.000902
      3.10669      0.03814      5.51291         0.000155     -0.000667      0.000513
      5.54508     -1.35797      5.51562        -0.000018     -0.000893     -0.000485
      3.15219     -2.71605      5.53469        -0.000256      0.000051      0.001014
      1.54443     -2.69262      3.32177        -0.000244      0.000002     -0.000604
      3.94997     -4.07322      3.29926         0.000121     -0.000092     -0.000930
      6.29848      2.75159      3.34722         0.000620      0.001050      0.000914
      3.14714     -5.45448      5.57027         0.000134     -0.000261     -0.000108
      0.72864      1.38319      5.57753         0.000501      0.000114     -0.000388
     -1.57270      0.03147      5.53765        -0.000141     -0.000721     -0.000100
      6.29417      0.00086      3.30036         0.000300      0.000455     -0.000902
      3.94465      6.80734      3.28195         0.000358     -0.000277     -0.000060
      6.28661     -2.73947      3.29898        -0.000301     -0.000803     -0.000703
      4.72319     -2.76301      1.11547         0.000662      0.000287     -0.000564
      2.33938      4.07338      1.13563        -0.000159      0.000309      0.000316
      4.75702     -5.42897      1.10704        -0.000515     -0.000524     -0.000966
      1.51887      2.76217      3.31720        -0.000147     -0.000302      0.000103
      3.86982      1.38230      3.31368         0.000546     -0.000030      0.000776
      1.50824     -0.00840      3.30082         0.000026     -0.000547     -0.000203
      0.01013     -0.03147      1.08702        -0.000141      0.000721     -0.000100
      2.31148     -1.38319      1.12690         0.000501     -0.000114     -0.000388
      4.72997      5.45448      1.11964         0.000134      0.000261     -0.000108
      4.71564     -2.75159      7.79786         0.000620     -0.001050      0.000914
      2.36714      4.07322      7.74989         0.000121      0.000092     -0.000930
     -0.03840      2.69262      7.77240        -0.000244     -0.000002     -0.000604
      4.73502      2.71605      1.08406        -0.000256     -0.000051      0.001014
      7.12791      1.35797      1.06499        -0.000018      0.000893     -0.000485
      4.68952     -0.03814      1.06228         0.000155      0.000667      0.000513
     -0.07460      0.00840      7.75145         0.000026      0.000547     -0.000203
      2.28699     -1.38230      7.76431         0.000546      0.000030      0.000776
     -0.06396     -2.76217      7.76783        -0.000147      0.000302      0.000103
      3.17418      5.42897      5.55767        -0.000515      0.000524     -0.000966
      0.75655     -4.07338      5.58627        -0.000159     -0.000309      0.000316
      3.14036      2.76301      5.56611         0.000662     -0.000287     -0.000564
      3.95909     -6.78150      0.00441        -0.000684     -0.002802     -0.001224
      2.33679     -4.10083      4.41976         0.000411      0.000669      0.000941
      2.37626      6.78150      4.45505        -0.000684      0.002802     -0.001224
      2.32744      1.37540      4.42235        -0.000837      0.001712     -0.001168
      0.75396      4.10083      8.87039         0.000411     -0.000669      0.000941
      0.74460     -1.37540      8.87298        -0.000837     -0.001712     -0.001168
     -0.81264      1.36538      6.65841         0.000691     -0.000321      0.001137
      5.50634     -4.07668      2.21428         0.000098     -0.000008      0.000169
      0.77019     -1.36538      2.20778         0.000691      0.000321      0.001137
      3.92351      4.07668      6.66491         0.000098      0.000008      0.000169
      5.49805      1.37873      5.55143        -0.000446      0.001893     -0.000176
      3.91116     -1.37053      3.30058        -0.000183      0.000044     -0.000685
      2.35736     -4.07073      1.09005         0.000871     -0.001369      0.000687
      3.94035     -6.81078      3.32985        -0.000393      0.001178     -0.001626
      7.08089     -1.37873      1.10080        -0.000446     -0.001893     -0.000176
      2.33412     -4.09221      7.77521         0.000320     -0.000736      0.001016
      2.34335      1.35435      1.09057        -0.000979      0.001168     -0.000998
      2.35752      6.81078      7.78048        -0.000393     -0.001178     -0.001626
      0.77453      4.07073      5.54068         0.000871      0.001369      0.000687
      2.32833      1.37053      7.75121        -0.000183     -0.000044     -0.000685
      0.76052     -1.35435      5.54120        -0.000979     -0.001168     -0.000998
      3.91695      4.09221      3.32458         0.000320      0.000736      0.001016
      3.91885     -1.35211      6.64954        -0.000512     -0.003158      0.004305
      5.50168      1.35211      2.19890        -0.000512      0.003158      0.004305
 -----------------------------------------------------------------------------------
    total drift:                                0.052015     -0.000000      0.057962
```

The levels, in eV, are:

```
on the mesh  k = 0.3333 0.0000 0.5000  spin 2  highest filled 6.3864  lowest empty 7.4759
on the mesh  k = 0.0000 0.0000 0.0000  spin 2  highest filled 6.2987  lowest empty 7.3697
at an edge   k = 0.3333 0.0000 0.3333  spin 1  highest filled 5.9000  lowest empty 8.9116
at an edge   k = 0.0000 0.0000 0.0000  spin 1  highest filled 5.8819  lowest empty 8.8690
at an edge   k = 0.3333 0.0000 0.3333  spin 2  highest filled 6.3828  lowest empty 7.5676
at an edge   k = 0.0000 0.0000 0.0000  spin 2  highest filled 6.2987  lowest empty 7.3697
```

The gap is 7.3697 − 6.3864 = 0.9833 eV.

At a target of 5.00 GPa the points were:

```
point 1
DAV:  42    -0.810736252838E+03   -0.26130E-05   -0.70365E-05 10305   0.472E-02
   1 F= -.81073625E+03 E0= -.81073625E+03  d E =-.993391E-12  mag=     4.0000
  in kB      44.93031    43.96456    44.24486    -0.00000     0.00000    -0.49942
  largest force 71.0 meV/Å
point 2
DAV:  42    -0.810736252820E+03   -0.25985E-05   -0.70225E-05 10275   0.472E-02
   1 F= -.81073625E+03 E0= -.81073625E+03  d E =-.993315E-12  mag=     4.0000
  in kB      44.92928    43.96325    44.24360    -0.00000     0.00000    -0.49952
  largest force 71.0 meV/Å
point 3
DAV:  10    -0.810737865217E+03    0.13920E-05   -0.57607E-06  8040   0.189E-02
   1 F= -.81073787E+03 E0= -.81073787E+03  d E =-.168392E-11  mag=     4.0000
  in kB      43.85515    44.35462    44.23580     0.00000     0.00000     0.27644
  largest force 52.8 meV/Å
point 4
DAV:  10    -0.810733752338E+03   -0.12637E-05   -0.28526E-06  7200   0.138E-02
   1 F= -.81073375E+03 E0= -.81073375E+03  d E =-.278787E-76  mag=     4.0000
  in kB      44.45083    44.50513    44.48788     0.00000     0.00000     0.03526
  largest force 6.6 meV/Å
```

The last point's cell, positions and forces are:

```
  volume of cell :      678.07
      direct lattice vectors                 reciprocal lattice vectors
     4.704671850 -8.134573779  0.000080624     0.106276690 -0.061466035  0.037797430
     4.704671850  8.134573779  0.000080624     0.106276690  0.061466035  0.037797430
    -3.150646161  0.000000000  8.858809777    -0.000001934 -0.000000000  0.112881293

 POSITION                                       TOTAL-FORCE (eV/Angst)
 -----------------------------------------------------------------------------------
      4.67855      2.72609      7.71479         0.000441      0.001394      0.000969
      2.34781     -6.77486      7.69133         0.001034      0.000452      0.001065
      4.68745      0.00145      7.71755         0.002153      0.003484      0.003056
      3.09471      0.03742      5.48457         0.001364     -0.001394      0.000877
      5.52153     -1.35134      5.49411        -0.003468     -0.000331      0.005661
      3.13998     -2.70413      5.50588        -0.004070     -0.003347     -0.001806
      1.53412     -2.67919      3.30833         0.000367     -0.000763     -0.002145
      3.92852     -4.05297      3.27960        -0.000453     -0.002142     -0.002075
      6.26570      2.73751      3.33323        -0.000423     -0.000680     -0.000478
      3.13610     -5.42802      5.54210        -0.000846     -0.001986     -0.001247
      0.72837      1.37670      5.55460         0.001075     -0.001128      0.000267
     -1.56231      0.03227      5.50878         0.001200     -0.001971      0.002522
      6.26278     -0.00145      3.28815         0.002153     -0.003484      0.003056
      3.92313      6.77486      3.26193         0.001034     -0.000452      0.001065
      6.25387     -2.72609      3.28539         0.000441     -0.001394      0.000969
      4.70379     -2.74880      1.10786        -0.000407      0.000359     -0.000820
      2.33186      4.05388      1.13497        -0.001955      0.001000     -0.001517
      4.73835     -5.40210      1.10063        -0.002570     -0.000367     -0.000198
      1.50863      2.74990      3.30398         0.001087     -0.001689     -0.001284
      3.84877      1.37557      3.29379         0.002108      0.000211     -0.002463
      1.49755     -0.00807      3.28665         0.002988      0.000187      0.000265
      0.01301     -0.03227      1.07937         0.001200      0.001971      0.002522
      2.30369     -1.37670      1.12520         0.001075      0.001128      0.000267
      4.71142      5.42802      1.11270        -0.000846      0.001986     -0.001247
      4.69038     -2.73751      7.76264        -0.000423      0.000680     -0.000478
      2.35320      4.05297      7.70900        -0.000453      0.002142     -0.002075
     -0.04120      2.67919      7.73773         0.000367      0.000763     -0.002145
      4.71530      2.70413      1.07648        -0.004070      0.003347     -0.001806
      7.09685      1.35134      1.06471        -0.003468      0.000331      0.005661
      4.67004     -0.03742      1.05516         0.001364      0.001394      0.000877
     -0.07778      0.00807      7.71606         0.002988     -0.000187      0.000265
      2.27345     -1.37557      7.72319         0.002108     -0.000211     -0.002463
     -0.06669     -2.74990      7.73338         0.001087      0.001689     -0.001284
      3.16302      5.40210      5.53003        -0.002570      0.000367     -0.000198
      0.75653     -4.05388      5.56438        -0.001955     -0.001000     -0.001517
      3.12847      2.74880      5.53726        -0.000407     -0.000359     -0.000820
      3.94193     -6.74987      0.00228         0.001457     -0.000117     -0.002377
      2.32688     -4.07963      4.39999         0.000405      0.001462      0.001992
      2.36661      6.74987      4.43168         0.001457      0.000117     -0.002377
      2.31347      1.37050      4.40148         0.000344     -0.000370      0.001039
      0.75155      4.07963      8.82940         0.000405     -0.001462      0.001992
      0.73815     -1.37050      8.83088         0.000344      0.000370      0.001039
     -0.80864      1.35903      6.62599        -0.000648      0.000298      0.000411
      5.48030     -4.05662      2.20322        -0.000431      0.000086      0.000596
      0.76668     -1.35903      2.19659        -0.000648     -0.000298      0.000411
      3.90498      4.05662      6.63263        -0.000431     -0.000086      0.000596
      5.47131      1.37163      5.52306        -0.001346     -0.000653      0.000413
      3.89332     -1.36191      3.28623        -0.001309      0.000983     -0.001117
      2.34651     -4.05409      1.08598         0.000212      0.001980     -0.000512
      3.91996     -6.77698      3.31195         0.002420     -0.000352      0.001830
      7.04663     -1.37163      1.09366        -0.001346      0.000653      0.000413
      2.32430     -4.07206      7.73864        -0.001095      0.001590     -0.000100
      2.33261      1.34770      1.08576         0.001760     -0.001501      0.001446
      2.34464      6.77698      7.74135         0.002420      0.000352      0.001830
      0.77119      4.05409      5.51538         0.000212     -0.001980     -0.000512
      2.31800      1.36191      7.71563        -0.001309     -0.000983     -0.001117
      0.75729     -1.34770      5.51517         0.001760      0.001501      0.001446
      3.89962      4.07206      3.30924        -0.001095     -0.001590     -0.000100
      3.90049     -1.34510      6.61838        -0.001394      0.001456     -0.004271
      5.47581      1.34510      2.18898        -0.001394     -0.001456     -0.004271
 -----------------------------------------------------------------------------------
    total drift:                                0.064976     -0.000000      0.023636
```

The levels, in eV, are:

```
on the mesh  k = 0.3333 0.0000 0.5000  spin 2  highest filled 6.5742  lowest empty 7.6446
on the mesh  k = 0.0000 0.0000 0.0000  spin 2  highest filled 6.4824  lowest empty 7.5351
at an edge   k = 0.3333 0.0000 0.3333  spin 1  highest filled 6.0848  lowest empty 9.1182
at an edge   k = 0.0000 0.0000 0.0000  spin 1  highest filled 6.0664  lowest empty 9.0778
at an edge   k = 0.3333 0.0000 0.3333  spin 2  highest filled 6.5703  lowest empty 7.7385
at an edge   k = 0.0000 0.0000 0.0000  spin 2  highest filled 6.4823  lowest empty 7.5351
```

The gap is 7.5351 − 6.5742 = 0.9609 eV.

At a target of 10.00 GPa the points were:

```
point 1
DAV:  31    -0.810065850881E+03    0.11444E-05   -0.26269E-05  9345   0.140E-02
   1 F= -.81006585E+03 E0= -.81006585E+03  d E =-.224830E-32  mag=     4.0000
  in kB      93.81129    92.24240    92.74083    -0.00000     0.00000    -0.88118
  largest force 116.0 meV/Å
point 2
DAV:  10    -0.810047994397E+03   -0.34161E-06   -0.12726E-05 10455   0.194E-02
   1 F= -.81004799E+03 E0= -.81004799E+03  d E =-.105245E-32  mag=     4.0000
  in kB      94.11478    94.86311    94.69896     0.00000     0.00000     0.45471
  largest force 82.3 meV/Å
point 3
DAV:   9    -0.810045373139E+03   -0.95349E-06   -0.21909E-06  7515   0.111E-02
   1 F= -.81004537E+03 E0= -.81004537E+03  d E =-.784121E-25  mag=     4.0000
  in kB      94.83958    94.73118    94.78119     0.00000     0.00000    -0.04410
  largest force 25.3 meV/Å
point 4
DAV:  53    -0.809664280126E+03   -0.12100E-06   -0.52428E-06  7980   0.932E-03
   1 F= -.80966428E+03 E0= -.80966428E+03  d E =-.134763E-43  mag=     4.0000
  in kB     101.71572    91.96344    96.16290    -0.00000     0.00000    -2.52423
  largest force 1254.7 meV/Å
point 5
DAV:  24    -0.810042611854E+03   -0.30855E-06   -0.67239E-06  8115   0.151E-02
   1 F= -.81004261E+03 E0= -.81004261E+03  d E =-.861336E-14  mag=     4.0000
  in kB      94.77225    93.87599    93.96299    -0.00000     0.00000    -0.67757
  largest force 81.4 meV/Å
point 6
DAV:   7    -0.810039397143E+03   -0.38235E-06   -0.51938E-06  9000   0.159E-02
   1 F= -.81003940E+03 E0= -.81003940E+03  d E =-.155828E-14  mag=     4.0000
  in kB      95.09271    94.70830    94.78213     0.00000     0.00000    -0.19509
  largest force 48.9 meV/Å
point 7
DAV:  11    -0.810057569559E+03    0.10434E-07   -0.24729E-06  7200   0.145E-02
   1 F= -.81005757E+03 E0= -.81005757E+03  d E =-.240213E-16  mag=     4.0000
  in kB      93.56138    93.94646    94.02688     0.00000     0.00000     0.30210
  largest force 60.4 meV/Å
point 8
DAV:  11    -0.810044589114E+03   -0.81818E-06   -0.30984E-06  7200   0.171E-02
   1 F= -.81004459E+03 E0= -.81004459E+03  d E =-.587761E-15  mag=     4.0000
  in kB      94.60529    94.37031    94.42552     0.00000     0.00000    -0.16439
  largest force 16.5 meV/Å
point 9
DAV:   8    -0.810043398163E+03   -0.48553E-06   -0.10663E-05 11070   0.193E-02
   1 F= -.81004340E+03 E0= -.81004340E+03  d E =-.128383E-15  mag=     4.0000
  in kB      94.26016    94.74525    94.58918     0.00000     0.00000     0.28744
  largest force 27.1 meV/Å
point 10
DAV:  13    -0.810040473763E+03    0.25708E-05   -0.20232E-05 13290   0.144E-02
   1 F= -.81004047E+03 E0= -.81004047E+03  d E =-.122810E-16  mag=     4.0000
  in kB      94.38015    95.27419    95.05859     0.00000     0.00000     0.54331
  largest force 103.2 meV/Å
point 11
DAV:   9    -0.810042821301E+03    0.20505E-05   -0.11996E-05  9945   0.150E-02
   1 F= -.81004282E+03 E0= -.81004282E+03  d E =-.673046E-16  mag=     4.0000
  in kB      94.50853    94.79615    94.73585     0.00000     0.00000     0.15068
  largest force 48.1 meV/Å
point 12
DAV:   6    -0.810042980027E+03   -0.25160E-05   -0.19988E-05 12225   0.158E-02
   1 F= -.81004298E+03 E0= -.81004298E+03  d E =-.113418E-15  mag=     4.0000
  in kB      94.48525    94.72445    94.68977     0.00000     0.00000     0.13254
  largest force 39.1 meV/Å
point 13
DAV:   8    -0.810040800446E+03   -0.28906E-05   -0.47172E-06  8040   0.202E-02
   1 F= -.81004080E+03 E0= -.81004080E+03  d E =-.201585E-14  mag=     4.0000
  in kB      94.86902    94.49699    94.56965     0.00000     0.00000    -0.19252
  largest force 34.8 meV/Å
point 14
DAV:  10    -0.810041516903E+03   -0.15977E-05   -0.25258E-05 13425   0.201E-02
   1 F= -.81004152E+03 E0= -.81004152E+03  d E =-.290188E-14  mag=     4.0000
  in kB      94.73227    94.20633    94.34792    -0.00000     0.00000    -0.30935
  largest force 38.7 meV/Å
point 15
DAV:  14    -0.810037903621E+03    0.71085E-06   -0.13749E-05 10515   0.145E-02
   1 F= -.81003790E+03 E0= -.81003790E+03  d E =-.125201E-13  mag=     4.0000
  in kB      95.18667    93.91343    94.25275    -0.00000     0.00000    -0.82120
  largest force 153.2 meV/Å
point 16
DAV:  14    -0.810039550311E+03    0.28914E-05   -0.51670E-06  8175   0.148E-02
   1 F= -.81003955E+03 E0= -.81003955E+03  d E =-.154800E-14  mag=     4.0000
  in kB      94.60266    94.62451    94.58280     0.00000     0.00000     0.06181
  largest force 55.3 meV/Å
point 17
DAV:  30    -0.810039534247E+03   -0.10947E-05   -0.13242E-06  7200   0.107E-02
   1 F= -.81003953E+03 E0= -.81003953E+03  d E =-.836028E-38  mag=     4.0000
  in kB      94.84406    94.53275    94.60174     0.00000     0.00000    -0.19574
  largest force 58.6 meV/Å
point 18
DAV:  12    -0.810043934657E+03   -0.38459E-06   -0.17564E-06  7200   0.114E-02
   1 F= -.81004393E+03 E0= -.81004393E+03  d E =-.222722E-29  mag=     4.0000
  in kB      94.42748    94.57411    94.54290     0.00000     0.00000     0.10496
  largest force 25.9 meV/Å
point 19
DAV:  24    -0.810044589093E+03   -0.63345E-06   -0.27995E-06  6480   0.138E-02
   1 F= -.81004459E+03 E0= -.81004459E+03  d E =-.524959E-26  mag=     4.0000
  in kB      93.33990    94.20080    94.47307     0.00000     0.00000     1.32265
  largest force 200.2 meV/Å
point 20
DAV:  20    -0.810043466880E+03    0.17080E-05   -0.59253E-06  7110   0.152E-02
   1 F= -.81004347E+03 E0= -.81004347E+03  d E =-.540711E-18  mag=     4.0000
  in kB      94.28486    94.34636    94.31635     0.00000     0.00000     0.03807
  largest force 40.8 meV/Å
point 21
DAV:   7    -0.810039659683E+03   -0.28877E-05   -0.22466E-06  7230   0.117E-02
   1 F= -.81003966E+03 E0= -.81003966E+03  d E =-.193353E-17  mag=     4.0000
  in kB      94.59558    94.72979    94.71089     0.00000     0.00000     0.12720
  largest force 19.5 meV/Å
point 22
DAV:  11    -0.810042515359E+03   -0.43042E-06   -0.26479E-06  7020   0.159E-02
   1 F= -.81004252E+03 E0= -.81004252E+03  d E =-.755852E-17  mag=     4.0000
  in kB      94.52104    94.47126    94.54388     0.00000     0.00000     0.03037
  largest force 3.8 meV/Å
point 23
DAV:  18    -0.810056990082E+03    0.39882E-06   -0.21914E-06  7320   0.123E-02
   1 F= -.81005699E+03 E0= -.81005699E+03  d E =-.481537E-16  mag=     4.0000
  in kB      93.37410    91.03390    92.44329     0.00000     0.00000    -0.71694
  largest force 275.1 meV/Å
point 24
DAV:  38    -0.810043076556E+03    0.54770E-05   -0.27538E-05  8655   0.448E-02
   1 F= -.81004308E+03 E0= -.81004308E+03  d E =-.385601E-30  mag=     4.0002
  in kB      93.24824    93.02053    93.09035     0.00000     0.00000    -0.16627
  largest force 20.1 meV/Å
point 25
DAV:  11    -0.810027545667E+03   -0.56309E-06   -0.41265E-06  6990   0.115E-02
   1 F= -.81002755E+03 E0= -.81002755E+03  d E =-.432287E-25  mag=     4.0000
  in kB      95.39142    95.15465    95.19948     0.00000     0.00000    -0.23390
  largest force 27.4 meV/Å
point 26
DAV:   6    -0.810033503827E+03   -0.19543E-05   -0.28962E-05 14145   0.249E-02
   1 F= -.81003350E+03 E0= -.81003350E+03  d E =-.532155E-23  mag=     4.0000
  in kB      95.25572    95.05305    95.09982     0.00000     0.00000    -0.21453
  largest force 17.1 meV/Å
```

The last point's cell, positions and forces are:

```
  volume of cell :      663.02
      direct lattice vectors                 reciprocal lattice vectors
     4.669491122 -8.073242071  0.001329831     0.107067213 -0.061932987  0.038048445
     4.669491122  8.073242071  0.001329831     0.107067213  0.061932987  0.038048445
    -3.124732498 -0.000000000  8.792905974    -0.000032385 -0.000000000  0.113716535
```

Further known sources of error: forms, sites, paths or phases that the search missed.
